# Phonons of HgS in DFT: K2Rb2AgHgAs6S18

Calculated with VASP (r²SCAN+rVV10) and phonopy.

## The displacements

| Run | Atom | Displacement (Å) | Energy above the undisplaced cell (meV) | Restoring force over displacement (eV/Å²) | Electronic steps |
| --- | --- | --- | --- | --- | --- |
| 1 | S 1 | 0.0104 −0.0060 0.0160 | 2.32 | 11.300 | 11 |
| 2 | S 1 | −0.0104 −0.0060 0.0160 | 0.81 | 3.653 | 11 |
| 3 | Hg 28 | 0.0104 −0.0060 0.0160 | 0.67 | 3.512 | 11 |
| 4 | Hg 28 | −0.0104 −0.0060 0.0160 | 3.66 | 17.919 | 11 |
| 5 | S 1 | −0.0104 0.0060 −0.0160 | 2.20 | 10.545 | 11 |
| 6 | Hg 28 | −0.0104 0.0060 −0.0160 | 0.88 | 3.485 | 11 |
| 7 | S 1 | 0.0104 0.0060 −0.0160 | 0.81 | 3.656 | 11 |
| 8 | Hg 28 | 0.0104 0.0060 −0.0160 | 3.66 | 17.924 | 11 |

## The run that the report quotes

```
DAV:   5    -0.153908533381E+04    0.15441E-03   -0.53085E-03  8792   0.246E-01    0.359E-01
DAV:   6    -0.153908496324E+04    0.37057E-03   -0.10007E-03  9512   0.131E-01    0.105E-01
DAV:   7    -0.153908496724E+04   -0.39955E-05   -0.19568E-04  9296   0.299E-02    0.313E-02
DAV:   8    -0.153908500324E+04   -0.36003E-04   -0.79843E-06  5584   0.808E-03    0.175E-02
DAV:   9    -0.153908499957E+04    0.36686E-05   -0.22588E-06  3984   0.525E-03    0.430E-03
DAV:  10    -0.153908499641E+04    0.31609E-05   -0.96461E-07  3768   0.599E-03    0.183E-03
DAV:  11    -0.153908499620E+04    0.21084E-06   -0.35435E-07  3624   0.214E-03
   1 F= -.15390850E+04 E0= -.15390850E+04  d E =-.424983E-32
```

```
  FREE ENERGIE OF THE ION-ELECTRON SYSTEM (eV)
  ---------------------------------------------------
  free  energy   TOTEN  =     -1539.08499620 eV

  energy  without entropy=    -1539.08499620  energy(sigma->0) =    -1539.08499620
 POSITION                                       TOTAL-FORCE (eV/Angst)
 -----------------------------------------------------------------------------------
     -3.10629     -9.07892      7.96709         0.000978      0.000012      0.002171
      1.06771     -9.07892      7.96709         0.001103     -0.000305      0.001862
     -1.01929     -5.46413     -1.59342        -0.003369     -0.001218      0.005033
     -5.19329     -5.46413      7.96709        -0.000307      0.002213      0.001867
     -1.01929     -5.46413      7.96709        -0.000003      0.000658      0.000280
      3.15471     -5.46413      7.96709        -0.000695      0.000313      0.000275
     -1.01929    -12.69371      7.96709        -0.000057      0.000742      0.000274
     -3.10629     -9.07892     -1.59342        -0.000115      0.001913      0.002189
      1.06771     -9.07892     -1.59342        -0.000846      0.000222      0.000553
     -4.22243    -10.84438      1.59342         0.000711      0.000214     -0.000117
     -0.04843    -10.84438      1.59342        -0.000038      0.001449     -0.000496
      4.12558    -10.84438      1.59342         0.000335     -0.000219     -0.000124
     -0.04843    -10.84438     11.15393        -0.000102      0.000731     -0.000658
     -2.13543     -7.22958      1.59342         0.112543      0.073113     -0.119717
      2.03857     -7.22958      1.59342        -0.001172      0.000014     -0.000338
     -2.13543     -7.22958     11.15393         0.000710      0.000317      0.000140
      2.03857     -7.22958     11.15393         0.001659     -0.001464     -0.000576
     -0.04843     -3.61479      1.59342        -0.000268     -0.001944     -0.000012
     -5.19329     -8.99504      4.78025         0.108419      0.054867     -0.109860
     -1.01929     -8.99504      4.78025        -0.000116     -0.000527     -0.000080
      3.15471     -8.99504      4.78025        -0.002458     -0.000305      0.000035
     -1.01929     -8.99504     14.34076        -0.001058      0.001117     -0.000524
     -3.10629     -5.38025      4.78025        -0.000002     -0.001466     -0.000640
      1.06771     -5.38025      4.78025        -0.000639     -0.000645     -0.000072
     -3.10629    -12.60983      4.78025         0.000613     -0.001798     -0.000444
      1.06771    -12.60983      4.78025         0.000011     -0.000591      0.000191
     -1.01929     -8.99504     -4.78025        -0.001199     -0.002090     -0.000295
     -3.59691     -8.20500      3.17088        -0.225068     -0.142270      0.248258
      0.56664     -8.21104      3.18683         0.009871     -0.009482      0.002759
      4.74064     -8.21104      3.18683         0.011686     -0.010179      0.003736
      0.56664     -8.21104     12.74734         0.003310     -0.009486      0.001326
     -1.52036     -4.59624      3.18683         0.006995     -0.001880      0.003736
      2.65364     -4.59624      3.18683         0.005785     -0.008190      0.000496
     -1.52036    -11.82583      3.18683         0.003403     -0.009463      0.001399
      2.65364    -11.82583      3.18683         0.005721     -0.008003      0.000488
      0.56664     -8.21104     -6.37367         0.006554     -0.003919      0.002767
     -3.22028    -10.84438      6.37367        -0.013445      0.004684     -0.004542
      0.95372    -10.84438      6.37367        -0.010333     -0.000591     -0.000960
     -1.13328     -7.22958     -3.18683        -0.006980      0.002277     -0.002896
     -5.30729     -7.22958      6.37367        -0.005301     -0.008068     -0.011751
     -1.13328     -7.22958      6.37367        -0.011334     -0.000547     -0.000578
      3.04072     -7.22958      6.37367        -0.009131      0.000047     -0.000850
     -1.13328     -7.22958     15.93418        -0.010039     -0.000115     -0.000681
     -3.22028     -3.61479      6.37367        -0.010165     -0.000958     -0.000420
      0.95372     -3.61479      6.37367        -0.009812      0.000286     -0.000306
     -5.69436     -9.86292      0.00000         0.003775      0.007529     -0.000556
     -1.52036     -9.86292      0.00000         0.007317      0.003085     -0.004571
      2.65364     -9.86292     -0.00000         0.005280      0.008445     -0.000254
     -1.52036     -9.86292      9.56051         0.004024      0.008807     -0.000381
     -3.60736     -6.24813      0.00000         0.000412      0.016727     -0.011982
      0.56664     -6.24813      0.00000         0.008361      0.009933     -0.002815
     -3.60736     -6.24813      9.56051         0.004252      0.008409     -0.000929
      0.56664     -6.24813      9.56051         0.004806      0.008454     -0.000639
     -1.52036     -2.63334      0.00000         0.005422      0.009146     -0.000773
 -----------------------------------------------------------------------------------
    total drift:                                0.000149      0.000378     -0.000531
```

## Frequencies at the wave vectors that the supercell holds, in THz

(0.333, −0.333, 0.333): 0.87 0.96 1.20 1.25 1.38 1.46 1.84 2.19 2.50 3.85 4.06 4.60 8.33 8.77 9.19 9.66 10.30 10.62

(−0.333, −0.333, 0.000): 1.15 1.23 1.23 1.52 1.52 1.55 1.81 2.15 2.15 4.42 4.62 4.62 8.73 9.03 9.03 9.97 9.97 10.76

Further known sources of error: the phonons' missing dipole–dipole term.
